# Charges and bonding: Sr2CdSi6Pb3O18, polymorph S37

Calculated with VASP (r²SCAN+rVV10, r²SCAN and HSE06).

The nominal charges in Sr2CdSi6Pb3O18 are Sr +2, Cd +2, Si +4, Pb +2 and O -2.

Charges and bonding of Sr2CdSi6Pb3O18 in polymorph S37
Structure: S37 (P-1), 60 atoms
Method: Bader basins of the density in r²SCAN with rVV10, by critic2

Bader charges (e) and basin volumes (Å³), as each element's mean (± is the change with lighter settings and to HSE06, and at least 0.01)
Sr: +1.66 ± 0.01, nominal charge +2, volume 16.2
Cd: +1.37 ± 0.02, nominal charge +2, volume 16.5
Si: +3.20 ± 0.02, nominal charge +4, volume 3.0
Pb: +1.44 ± 0.04, nominal charge +2, volume 24.1, sites from +1.42 to +1.45
O: -1.57 ± 0.01, nominal charge -2, volume 15.5, sites from -1.65 to -1.47
Nominal charges are assumed with the formula, for every polymorph alike, and need not be this structure's oxidation states

Hirshfeld charges (e), as each element's mean
Sr +0.38, Cd +0.58, Si +0.39, Pb +0.60, O -0.30

Least density on the line between neighbours (e/Å³), as a mean, with their mean distance and the ELF there
Si–O: 1.05 at 1.64 Å, ELF 0.80
Cd–O: 0.42 at 2.25 Å, ELF 0.13
Pb–O: 0.29 at 2.53 Å, ELF 0.13
Sr–O: 0.19 at 2.63 Å, ELF 0.06
Pb–Pb: 0.06 at 3.75 Å, ELF 0.05
Only the outer shell of Si counts in this ELF, which raises it beside that element even where a bond is ionic. A high value there doesn't show covalent bonding.

Range of the smooth density's electrostatic energy at the nuclei, among each element's sites (eV; not core levels: no exchange, correlation or one-centre terms)
Sr 0.05, Cd 0.00, Si 0.21, Pb 0.34, O 1.30

Wall time and hardware
Rough PBE steps, only to start the orbitals (for the charges), in VASP at 600 eV, 60 atoms of S37 (P-1), 8 k-points, 268 bands: 568 s on 16 CPU cores (AMD EPYC)
r²SCAN+rVV10, self-consistent (for the charges), in VASP at 600 eV, 60 atoms of S37 (P-1), 8 k-points, 268 bands: 477 s on 16 CPU cores (AMD EPYC)
r²SCAN+rVV10, ELF of converged orbitals (for the charges), in VASP at 600 eV, 60 atoms of S37 (P-1), 8 k-points, 268 bands: 15 s on 16 CPU cores (AMD EPYC)
Rough PBE steps, only to start the orbitals (for the charges' error bars), in VASP at 500 eV, 60 atoms of S37 (P-1), 1 k-point, 268 bands: 86 s on 16 CPU cores (AMD EPYC)
r²SCAN, self-consistent (for the charges' error bars), in VASP at 500 eV, 60 atoms of S37 (P-1), 1 k-point, 268 bands: 89 s on 16 CPU cores (AMD EPYC)
HSE06, self-consistent from converged r²SCAN orbitals (for the charges' error bars), in VASP at 500 eV, 60 atoms of S37 (P-1), 1 k-point, 240 bands: 420 s on 16 CPU cores (AMD EPYC)
Bader basins in critic2, 60 atoms of S37 (P-1), grid 128×144×160: 10.1 s with 16 CPU threads (AMD EPYC)
Hirshfeld charges in critic2, 60 atoms of S37 (P-1), grid 128×144×160: 19.8 s with 16 CPU threads (AMD EPYC)
